# A search for the whole electrode reaction for F1-1: Sr2CdSi6Pb3O18

Its self-consistent runs, the preliminary ones and those for corrections included. Energies and band edges depend on the cutoff and k-points, and different programs and functionals share no zero
| Program | Functional | Cutoff (eV) | Cell | Å³/atom | k-points | Energy (eV) | Pressure (GPa) | Largest force (eV/Å) |
| --- | --- | --- | --- | --- | --- | --- | --- | --- |
| VASP | r2scan+rvv10 (spin) | 500 | Cd12Si12O36 | 12.807 | 5 | −692.58253 |  | 0.1661 |
| VASP | r2scan+rvv10 | 600 | Cd12Si12O36 | 12.590 | 4 | −692.69204 | 0.009 | 0.0105 |
| VASP | r2scan+rvv10 | 600 | Cd12Si12O36 | 12.590 | 13 | −692.69547 | 0.006 | 0.0107 |
| VASP | r2scan+rvv10 (spin) | 500 | Si12Pb12O36 | 15.133 | 4 | −1122.52062 |  | 0.1347 |
| VASP | r2scan+rvv10 | 600 | Si12Pb12O36 | 14.601 | 4 | −1122.73756 | 0.036 | 0.0083 |
| VASP | r2scan+rvv10 | 600 | Si12Pb12O36 | 14.601 | 13 | −1122.73753 | 0.019 | 0.0084 |
| VASP | r2scan+rvv10 (spin) | 500 | Sr4Si6Pb2O18 | 14.524 | 10 | −435.36730 |  | 0.1263 |
| VASP | r2scan+rvv10 | 600 | Sr4Si6Pb2O18 | 14.232 | 7 | −435.44160 | −0.001 | 0.0368 |
| VASP | r2scan+rvv10 | 600 | Sr4Si6Pb2O18 | 14.232 | 31 | −435.44196 | −0.001 | 0.0361 |
| VASP | r2scan+rvv10 (spin) | 500 | Si3O6 | 12.652 | 13 | −88.07432 |  | 0.0494 |
| VASP | r2scan+rvv10 | 600 | Si3O6 | 12.206 | 7 | −88.09408 | −0.076 | 0.0245 |
| VASP | r2scan+rvv10 | 600 | Si3O6 | 12.206 | 27 | −88.09413 | −0.072 | 0.0242 |
| VASP | r2scan+rvv10 (spin) | 500 | Cd4Si2O8 | 12.516 | 12 | −172.08434 |  | 0.0342 |
| VASP | r2scan+rvv10 | 600 | Cd4Si2O8 | 12.367 | 7 | −172.08360 | −0.014 | 0.0039 |
| VASP | r2scan+rvv10 | 600 | Cd4Si2O8 | 12.367 | 28 | −172.09028 | −0.012 | 0.0046 |
| VASP | r2scan+rvv10 (spin) | 500 | Sr6Si6O18 | 14.964 | 6 | −372.47990 |  | 0.1461 |
| VASP | r2scan+rvv10 | 600 | Sr6Si6O18 | 14.727 | 6 | −372.52200 | −0.017 | 0.0050 |
| VASP | r2scan+rvv10 | 600 | Sr6Si6O18 | 14.727 | 20 | −372.52221 | −0.023 | 0.0053 |
| VASP | r2scan+rvv10 (spin) | 500 | Cd2Si12Pb16O42 | 15.935 | 4 | −1435.55607 |  | 0.1085 |
| VASP | r2scan+rvv10 | 600 | Cd2Si12Pb16O42 | 14.892 | 2 | −1436.61924 | −0.055 | 0.0249 |
| VASP | r2scan+rvv10 | 600 | Cd2Si12Pb16O42 | 14.892 | 5 | −1436.62429 | −0.106 | 0.0243 |
| VASP | r2scan+rvv10 (spin) | 500 | Cd2Li4 | 17.855 | 18 | −56.78786 |  | 0.1295 |
| VASP | r2scan+rvv10 | 600 | Cd2Li4 | 18.007 | 22 | −56.83201 | −0.035 | 0.0094 |
| VASP | r2scan+rvv10 | 600 | Cd2Li4 | 18.004 | 22 | −56.83248 | 0.011 | 0.0041 |
| VASP | r2scan+rvv10 (spin) | 500 | Cd2Li4 | 18.004 | 50 | −56.83647 |  | 0.0870 |
| VASP | r2scan+rvv10 | 500 | Cd2Li4 | 18.004 | 50 | −56.83647 |  | 0.0877 |
| VASP | r2scan+rvv10 | 600 | Cd2Li4 | 18.004 | 96 | −56.84834 | −0.224 | 0.0775 |
| VASP | r2scan+rvv10 (spin) | 500 | Li2O1 | 7.961 | 16 | −19.90133 |  | 0.0000 |
| VASP | r2scan+rvv10 | 600 | Li2O1 | 7.968 | 10 | −19.90801 | 0.002 | 0.0000 |
| VASP | r2scan+rvv10 | 600 | Li2O1 | 7.968 | 35 | −19.90823 | 0.003 | 0.0000 |
| VASP | r2scan+rvv10 (spin) | 500 | Li30Pb8 | 19.322 | 3 | −579.78256 |  | 0.0607 |
| VASP | r2scan+rvv10 | 600 | Li30Pb8 | 19.120 | 4 | −580.10909 | 0.016 | 0.0137 |
| VASP | r2scan+rvv10 | 600 | Li30Pb8 | 19.120 | 8 | −580.08056 | −0.078 | 0.0127 |
| VASP | r2scan+rvv10 (spin) | 500 | Li30Si8 | 15.609 | 3 | −200.65384 |  | 0.0386 |
| VASP | r2scan+rvv10 | 600 | Li30Si8 | 15.679 | 4 | −200.87439 | 0.052 | 0.0097 |
| VASP | r2scan+rvv10 | 600 | Li30Si8 | 15.679 | 10 | −200.82317 | −0.058 | 0.0156 |
| VASP | r2scan+rvv10 (spin) | 500 | Li2Sr1Pb1 | 24.107 | 8 | −85.21137 |  | 0.0000 |
| VASP | r2scan+rvv10 | 600 | Li2Sr1Pb1 | 23.339 | 10 | −85.26903 | 0.014 | 0.0000 |
| VASP | r2scan+rvv10 | 600 | Li2Sr1Pb1 | 23.339 | 56 | −85.28342 | −0.013 | 0.0000 |
| VASP | r2scan+rvv10 (spin) | 500 | Li2Cd2 | 18.694 | 8 | −48.62604 |  | 0.0000 |
| VASP | r2scan+rvv10 | 600 | Li2Cd2 | 18.413 | 10 | −48.59906 | −0.004 | 0.0000 |
| VASP | r2scan+rvv10 (spin) | 500 | Li2Cd2 | 18.413 | 20 | −48.58553 |  | 0.0000 |
| VASP | r2scan+rvv10 | 500 | Li2Cd2 | 18.413 | 20 | −48.58490 |  | 0.0000 |
| VASP | r2scan+rvv10 | 600 | Li2Cd2 | 18.413 | 72 | −48.61948 | −0.465 | 0.0000 |
| VASP | r2scan+rvv10 (spin) | 500 | Li7Pb2 | 18.261 | 7 | −142.82864 |  | 0.0860 |
| VASP | r2scan+rvv10 | 600 | Li7Pb2 | 18.222 | 12 | −143.01987 | 0.019 | 0.0058 |
| VASP | r2scan+rvv10 | 600 | Li7Pb2 | 18.222 | 44 | −142.94920 | −0.067 | 0.0198 |
| VASP | r2scan+rvv10 (spin) | 500 | Li26Si8 | 15.489 | 6 | −184.05592 |  | 0.1168 |
| VASP | r2scan+rvv10 | 600 | Li26Si8 | 15.525 | 8 | −184.28201 | 0.025 | 0.0227 |
| VASP | r2scan+rvv10 | 600 | Li26Si8 | 15.525 | 24 | −184.24967 | −0.074 | 0.0499 |
